# Thermal conductivity of the lattice: Ba5MgZnFeAgBr18, polymorph S40

The DFT runs are in VASP (r²SCAN+rVV10).

The nominal charges in Ba5MgZnFeAgBr18 are Ba +2, Mg +2, Zn +2, Fe +2, Ag +2 and Br -1.

Thermal conductivity of the lattice of polymorph S40, from three-phonon and isotope scattering in the learned potential (phono3py, relaxation times, with the terms between branches)
| T (K) | Mean over directions (W/(m K)) | Share from coherence between branches |
| --- | --- | --- |
| 100 | 0.327 | 46% |
| 200 | 0.278 | 68% |
| 300 | 0.261 | 77% |
| 600 | 0.238 | 87% |
| 900 | 0.227 | 91% |

At 300 K, in W/(m K)
| Mean | Error bar | Along a | Along b | Along c | Mean with 30 nm grains |
| --- | --- | --- | --- | --- | --- |
| 0.261 | ±0.022 | 0.257 | 0.255 | 0.271 | 0.254 |

Sources of the error bar of S40, added in quadrature
| Source | Arithmetic | Change (W/(m K)) |
| --- | --- | --- |
| Mesh, carried on to an endless one | (0.261 − 0.250)/(∛(216/64) − 1) | 0.022 |
| Range of the constants | 0.248 − 0.250 | −0.002 |
| The potential against DFT, in the particle part | 0.060 × (1.02²/1.01^3.5 − 1) | 0.000 |
| The potential against DFT, in the coherence | 0.200 × (1/√1.01 − 1) | −0.001 |

Diffusivity κ/C and effusivity √(κC) of S40, from the mean conductivity and the harmonic heat capacity
| T (K) | κ (W/(m K)) | C (MJ/(m³ K)) | Diffusivity (mm²/s) | Effusivity (W √s/(m² K)) |
| --- | --- | --- | --- | --- |
| 100 | 0.327 | 1.06 | 0.308 | 590 |
| 300 | 0.261 | 1.27 | 0.205 | 580 |
| 600 | 0.238 | 1.30 | 0.183 | 560 |

The modes of S40 at 300 K, with medians weighted by the heat carried as particles
| Median frequency (THz) | Speed (km/s) | Lifetime (ps) | Mean free path (nm) |
| --- | --- | --- | --- |
| 0.6 | 1.08 | 1.8 | 2.0 |

Anharmonicity of S40
| T (K) | Width ÷ frequency, capped at 100%, mean by heat capacity | Heat capacity in overdamped modes | Anharmonic share of the rms force |
| --- | --- | --- | --- |
| 100 | 3.0% | 0.0% | 21% |
| 300 | 8.5% | 0.0% | 38% |
| 600 | 16.8% | 0.0% | 55% |

The potential's forces over r²SCAN+rVV10's (with parallel spins, and U = 2.40 eV on Fe, from the calculation of U), in a shaken cell of S40
| Part | Ratio | Rms miss |
| --- | --- | --- |
| Harmonic | 1.01 | 4% |
| Anharmonic | 1.02 | 4% |

Limits and warnings
The bar is the mean's alone, and covers the mesh and the range of the third-order constants, and the potential's difference from DFT. It doesn't cover the harmonic supercell's size, four-phonon scattering, the shift of frequencies with temperature or defects, which may matter more.
In S40 the modes' widths at 300 K average 8% of their frequencies, counting none as over 100%, and modes wider than their frequency hold 0.0% of the heat capacity. The theory takes the widths to be small, so the value is far rougher than its bar.
The potential has no spins, so magnetic order, its heat capacity and its coupling to the lattice are left out.
In S40 55% of the rms force at 600 K isn't harmonic, so its values at that temperature and above are rough.
For Ag in S40 56% of the rms force isn't harmonic at 300 K, so that element's motion is rough from there.
No separate long-range electric term is added to the phonons, so the splitting of longitudinal from transverse optical modes is missing at Γ and rough near it.
The values are for a perfect crystal, and assume that the phase survives at each temperature.

Wall time and hardware
The test of anharmonicity, the third-order constants and phono3py's three runs, in the learned potential, for S40 (27 atoms in the cell): 575 s on one H100 and 20 CPU cores, both shared with up to five other calculations.
Three self-consistent points with forces in r²SCAN+rVV10 (VASP, without symmetry), for S40 (27 atoms in the cell): 19 min on 60 CPU cores.




Further known sources of error: the mesh of k-points or wave vectors.